# Phonons of SnO2 in DFT: Mn2Cu2Sn2O9

Calculated with VASP (r²SCAN+rVV10) and phonopy.

## The displacements

| Run | Atom | Displacement (Å) | Energy above the undisplaced cell (meV) | Restoring force over displacement (eV/Å²) | Electronic steps |
| --- | --- | --- | --- | --- | --- |
| 1 | O 1 | 0.0000 0.0190 0.0064 | 4.86 | 14.825 | 12 |
| 2 | O 1 | 0.0179 0.0089 0.0000 | 3.09 | 6.459 | 16 |
| 3 | O 1 | −0.0089 0.0000 −0.0179 | 5.09 | 16.446 | 17 |
| 4 | O 27 | 0.0000 0.0190 0.0064 | 4.82 | 14.758 | 18 |
| 5 | O 27 | 0.0179 0.0089 0.0000 | 6.42 | 22.466 | 5 |
| 6 | O 27 | −0.0089 0.0000 −0.0179 | 4.93 | 15.660 | 19 |
| 7 | Sn 53 | 0.0000 0.0190 0.0064 | 6.53 | 23.667 | 5 |
| 8 | Sn 53 | 0.0179 0.0089 0.0000 | 5.89 | 20.468 | 20 |
| 9 | Sn 53 | −0.0089 0.0000 −0.0179 | 8.04 | 31.216 | 12 |
| 10 | Sn 66 | 0.0000 0.0190 0.0064 | 6.54 | 23.692 | 11 |
| 11 | Sn 66 | 0.0179 0.0089 0.0000 | 6.73 | 24.725 | 11 |
| 12 | Sn 66 | −0.0089 0.0000 −0.0179 | 8.08 | 31.309 | 5 |
| 13 | O 1 | 0.0000 −0.0190 −0.0064 | 4.69 | 14.806 | 11 |
| 14 | O 1 | −0.0179 −0.0089 0.0000 | 3.12 | 6.449 | 18 |
| 15 | O 1 | 0.0089 0.0000 0.0179 | 4.93 | 15.643 | 12 |
| 16 | O 27 | 0.0000 −0.0190 −0.0064 | 4.68 | 14.798 | 20 |
| 17 | O 27 | −0.0179 −0.0089 0.0000 | 6.30 | 23.097 | 17 |
| 18 | O 27 | 0.0089 0.0000 0.0179 | 5.11 | 16.452 | 11 |
| 19 | Sn 53 | 0.0000 −0.0190 −0.0064 | 6.53 | 23.720 | 21 |
| 20 | Sn 53 | −0.0179 −0.0089 0.0000 | 5.85 | 20.480 | 17 |
| 21 | Sn 53 | 0.0089 0.0000 0.0179 | 8.05 | 31.278 | 28 |
| 22 | Sn 66 | 0.0000 −0.0190 −0.0064 | 6.54 | 23.698 | 5 |
| 23 | Sn 66 | −0.0179 −0.0089 0.0000 | 6.76 | 24.719 | 16 |
| 24 | Sn 66 | 0.0089 0.0000 0.0179 | 8.06 | 31.322 | 12 |

Beyond their steps' own cost, the displaced supercells lie about 1.8 meV above the undisplaced one, or 0.023 meV/atom. The energies that are counted from it include that offset.

## The run that the report quotes

```
DAV:   6    -0.108341445591E+04    0.81545E-03   -0.33301E-03 11952   0.592E-01    0.427E-01
DAV:   7    -0.108341444466E+04    0.11251E-04   -0.65546E-04 10992   0.515E-01    0.398E-02
DAV:   8    -0.108341443574E+04    0.89175E-05   -0.33333E-04 12184   0.263E-01    0.349E-02
DAV:   9    -0.108341445529E+04   -0.19549E-04   -0.66669E-05  8968   0.808E-02    0.263E-02
DAV:  10    -0.108341446271E+04   -0.74164E-05   -0.11283E-05  6704   0.834E-02    0.127E-02
DAV:  11    -0.108341446651E+04   -0.37988E-05   -0.63664E-06  5440   0.301E-02    0.865E-03
DAV:  12    -0.108341446722E+04   -0.71578E-06   -0.24042E-06  4880   0.244E-02
   1 F= -.10834145E+04 E0= -.10834145E+04  d E =-.197797E-19
```

```
  FREE ENERGIE OF THE ION-ELECTRON SYSTEM (eV)
  ---------------------------------------------------
  free  energy   TOTEN  =     -1083.41446722 eV

  energy  without entropy=    -1083.41446722  energy(sigma->0) =    -1083.41446722
 POSITION                                       TOTAL-FORCE (eV/Angst)
 -----------------------------------------------------------------------------------
     -1.45173      1.45173     -8.00141         0.067190     -0.058749      0.121471
     -1.45173      1.45173     -4.80084         0.000589     -0.002534     -0.016375
      8.04278      6.19899     -1.60028        -0.004102     -0.004836     -0.001157
      3.29552      6.19899     -8.00141        -0.000464     -0.001909      0.005979
      3.29552     10.94625     -4.80084         0.002054     -0.004586     -0.000386
      3.29552     10.94625     -1.60028         0.004242     -0.005311     -0.009701
      3.29552     10.94625      1.60028        -0.002164      0.011857      0.078495
     -1.45173      6.19899     -4.80084         0.003096     -0.003938     -0.003542
     -1.45173      6.19899     -1.60028         0.001739      0.000047     -0.002083
      8.04278     10.94625      1.60028         0.002692     -0.004655      0.003457
     -1.45173      6.19899     -8.00141         0.007215     -0.011763      0.002057
      3.29552      6.19899     -4.80084         0.005312     -0.001786     -0.003462
      3.29552      6.19899     -1.60028         0.008704     -0.006586      0.004767
     -3.29552      3.29552     -8.00141        -0.012749      0.022947      0.081882
      6.19899      8.04278     -4.80084        -0.002937      0.002374     -0.009787
      6.19899      8.04278     -1.60028        -0.005439      0.003891     -0.000767
      6.19899      8.04278      1.60028        -0.004849      0.003586      0.003836
      1.45173      3.29552     -8.00141        -0.011943      0.003904     -0.000504
      1.45173      3.29552     -4.80084        -0.007012      0.005907     -0.016553
      1.45173      3.29552     -1.60028         0.051567     -0.040328      0.106511
     -3.29552      8.04278     -4.80084         0.001543      0.001394      0.004485
      6.19899     12.79004     -1.60028        -0.003012      0.006663     -0.004288
      6.19899     12.79004      1.60028        -0.007159      0.006809      0.005209
      1.45173      8.04278      1.60028         0.000126     -0.003420      0.001771
      1.45173      8.04278     -4.80084        -0.005073      0.007576     -0.002870
      1.45173      8.04278     -1.60028        -0.004710      0.004119     -0.004310
      3.82536      3.82536     -0.00000         0.036056      0.027302      0.034508
     -0.92189      3.82536     -6.40113        -0.015581     -0.018488     -0.015705
     -0.92189      3.82536     -3.20056        -0.015234     -0.004433     -0.013492
      8.57262      8.57262     -0.00000        -0.009959     -0.000921      0.016906
      3.82536     13.31988     -6.40113        -0.011774     -0.011666      0.000649
      3.82536      3.82536     -6.40113        -0.000903     -0.000888     -0.002348
      3.82536      3.82536     -3.20056         0.011939      0.007797     -0.006068
     -0.92189      8.57262     -6.40113        -0.002196      0.000982      0.016433
     -0.92189      8.57262     -3.20056        -0.003711      0.008294     -0.010942
     -0.92189      8.57262     -0.00000        -0.008608     -0.007255     -0.002745
      3.82536      8.57262      0.00000        -0.004411     -0.010946     -0.004018
      3.82536      8.57262     -6.40113         0.003162     -0.002813     -0.004402
      3.82536      8.57262     -3.20056        -0.003864     -0.003731     -0.003628
      0.92189      0.92189     -0.00000         0.043384      0.034497      0.035862
      5.66915      5.66915     -6.40113         0.019386      0.015855     -0.005836
      5.66915      5.66915     -3.20056         0.006568      0.006620     -0.002352
      5.66915      5.66915     -0.00000        -0.004104     -0.004214      0.001291
      0.92189     10.41641     -6.40113        -0.002296      0.006939      0.017273
      0.92189     10.41641     -3.20056        -0.008191      0.003640     -0.013221
      0.92189     10.41641     -0.00000        -0.007704     -0.009963     -0.015169
     -3.82536      5.66915     -6.40113         0.004063     -0.003390     -0.004120
      5.66915     10.41641     -3.20056         0.003648      0.003599     -0.003278
      5.66915     10.41641     -0.00000         0.011335      0.005360     -0.004186
      0.92189      5.66915     -0.00000         0.005642      0.008082      0.016641
      0.92189      5.66915     -6.40113        -0.000032      0.000316     -0.002814
      0.92189      5.66915     -3.20056         0.004156      0.015387     -0.010734
      0.00000      4.74726      1.60028        -0.025446      0.022082     -0.017377
      4.74726      9.49451     -4.80084        -0.000283      0.002108      0.008586
      4.74726      9.49451     -1.60028        -0.004219      0.002942      0.009054
      4.74726      9.49451      1.60028        -0.024655      0.023826     -0.019320
      0.00000      4.74726     -8.00141         0.023055      0.026936      0.010119
     -0.00000      4.74726     -4.80084         0.013381     -0.001011      0.020072
     -0.00000      4.74726     -1.60028         0.042701     -0.047385     -0.001197
      4.74726      4.74726     -8.00141        -0.006694      0.000020     -0.026336
      4.74726      4.74726     -4.80084        -0.007047     -0.008841      0.011461
      4.74726      4.74726     -1.60028        -0.003876     -0.001681     -0.024241
      0.00000      9.49451      1.60028         0.025448      0.027917      0.009645
      0.00000      9.49451     -4.80084         0.043866     -0.046745     -0.000588
      0.00000      9.49451     -1.60028         0.010213     -0.000298      0.023919
      2.38249      2.37363      0.01793        -0.200801     -0.022007     -0.599537
     -2.37363      2.37363     -6.40113        -0.020157      0.011690      0.113348
      7.12089      7.12089     -3.20056         0.005208      0.003374      0.012779
      7.12089      7.12089      0.00000         0.012462      0.006097     -0.005944
      2.37363     11.86814     -6.40113         0.011506      0.004517     -0.006215
      2.37363     11.86814     -3.20056         0.008529      0.002630      0.012298
      2.37363      2.37363     -3.20056        -0.020862      0.010070      0.111378
     -2.37363      7.12089     -6.40113        -0.005473      0.005096     -0.001788
     -2.37363      7.12089     -3.20056        -0.001995     -0.008433      0.004209
      7.12089     11.86814      0.00000        -0.001212     -0.005066     -0.002221
      2.37363      7.12089     -0.00000        -0.003150      0.006493     -0.003681
      2.37363      7.12089     -6.40113        -0.001972     -0.003162     -0.001030
      2.37363      7.12089     -3.20056        -0.003751     -0.007803      0.003965
 -----------------------------------------------------------------------------------
    total drift:                               -0.000412      0.000535     -0.001608
```

## Frequencies at the wave vectors that the supercell holds, in THz

(0.231, 0.308, 0.385): 2.92 3.91 5.10 5.66 6.64 7.07 7.21 7.54 9.23 9.76 15.08 15.38 15.77 16.48 17.97 18.68 22.06 22.43

(−0.308, −0.077, 0.154): 3.15 3.46 5.84 5.99 6.51 7.29 7.70 7.87 8.35 9.84 15.92 16.04 16.24 17.24 18.09 20.03 20.35 22.30

(0.077, −0.231, 0.462): 3.24 3.68 4.06 4.47 5.92 6.01 7.46 7.67 10.41 10.57 14.15 14.25 15.67 15.95 18.27 18.35 22.70 22.86

(0.462, −0.385, −0.231): 3.48 3.73 5.06 5.66 7.24 7.47 7.78 8.10 9.35 9.74 14.74 15.63 16.87 16.92 18.22 18.99 21.52 21.68

(−0.385, 0.154, −0.308): 3.48 4.11 4.84 5.78 6.88 7.47 7.91 8.66 8.94 9.33 14.96 15.88 16.58 16.81 18.39 19.50 21.18 21.91

(−0.154, 0.462, 0.077): 3.81 4.15 4.87 5.03 6.13 6.38 7.07 7.21 9.83 10.06 14.65 14.68 15.56 15.81 18.61 18.80 22.52 22.65

Further known sources of error: the phonons' missing dipole–dipole term.
